# A search under pressure: AlAsXeO5

DFT here is VASP in r²SCAN+rVV10.

S1 at 13 GPa, as DFT relaxed it:
R-3m; a 5.472, b 5.472, c 51.472, α 90.0, β 90.0, γ 120.0
Al 6c 0.667 0.333 0.271
Al 6c 0.667 0.333 0.127
As 6c 0.000 0.000 0.271
As 6c 0.000 0.000 0.127
Xe 3a 0.000 0.000 0.000
Xe 6c 0.333 0.667 0.314
Xe 3b 0.333 0.667 0.167
O 6c 0.000 0.000 0.239
O 6c 0.333 0.667 0.082
O 18h 0.829 0.658 0.051
O 6c 0.000 0.000 0.095
O 6c 0.333 0.667 0.228
O 18h 0.830 0.659 0.195
Al has 4 O at 1.70–1.72 Å; As has 4 O at 1.65 Å; Xe has 6 to 14 O at 3.09–3.20 Å; O–O contacts of 1.21 Å.

VASP's OSZICAR for S1 at 13 GPa, and the stress from its OUTCAR, to which the script adds a correction for the finite basis (the Pulay stress):
       N       E                     dE             d eps       ncg     rms          rms(c)
DAV:   1     0.458836757891E+04    0.45884E+04   -0.85101E+04 19012   0.523E+03
DAV:   2     0.898225846045E+03   -0.36901E+04   -0.33241E+04 12744   0.161E+03
DAV:   3    -0.271607904594E+03   -0.11698E+04   -0.10862E+04 15224   0.443E+02
DAV:   4    -0.417478728139E+03   -0.14587E+03   -0.14206E+03 14712   0.168E+02
DAV:   5    -0.425149813610E+03   -0.76711E+01   -0.75668E+01 15880   0.448E+01
DAV:   6    -0.425403419924E+03   -0.25361E+00   -0.25196E+00 15392   0.710E+00    0.372E+01
DAV:   7    -0.347675683111E+03    0.77728E+02   -0.14464E+01 18696   0.320E+01    0.256E+01
DAV:   8    -0.340090838604E+03    0.75848E+01   -0.63432E+01 19776   0.502E+01    0.125E+01
DAV:   9    -0.340092396265E+03   -0.15577E-02   -0.53446E+00 15872   0.127E+01    0.927E+00
DAV:  10    -0.339995169553E+03    0.97227E-01   -0.11002E+00 19320   0.804E+00    0.556E+00
DAV:  11    -0.340086230741E+03   -0.91061E-01   -0.45367E-01 16392   0.441E+00    0.114E+00
DAV:  12    -0.340095074246E+03   -0.88435E-02   -0.85666E-02 14184   0.183E+00    0.636E-01
DAV:  13    -0.340094249157E+03    0.82509E-03   -0.12129E-02 16656   0.581E-01    0.372E-01
DAV:  14    -0.340094501904E+03   -0.25275E-03   -0.46612E-03 18776   0.441E-01    0.211E-01
DAV:  15    -0.340094591873E+03   -0.89969E-04   -0.27378E-03 15928   0.321E-01    0.634E-02
DAV:  16    -0.340094583198E+03    0.86745E-05   -0.43537E-04 15832   0.127E-01    0.433E-02
DAV:  17    -0.340094563291E+03    0.19907E-04   -0.71915E-05 14624   0.535E-02    0.240E-02
DAV:  18    -0.340094558664E+03    0.46272E-05   -0.25001E-05 10536   0.371E-02
   1 F= -.34009456E+03 E0= -.34009456E+03  d E =-.609012E-40  mag=     4.0000
  in kB     129.28675   129.28675   128.32480     0.00000     0.00000     0.00000
  external pressure =      128.97 kB  Pullay stress =        0.00 kB

S2 at 13 GPa, as DFT relaxed it:
R-3m; a 5.457, b 5.457, c 52.137, α 90.0, β 90.0, γ 120.0
Al 6c 0.333 0.667 0.936
Al 6c 0.333 0.667 0.794
As 6c 0.000 0.000 0.937
As 6c 0.000 0.000 0.795
Xe 6c 0.667 0.333 0.979
Xe 3a 0.000 0.000 0.000
Xe 3b 0.667 0.333 0.833
O 6c 0.000 0.000 0.905
O 6c 0.667 0.333 0.749
O 18h 0.170 0.339 0.719
O 6c 0.000 0.000 0.763
O 6c 0.667 0.333 0.894
O 18h 0.170 0.340 0.861
Al has 4 O at 1.70–1.71 Å; As has 4 O at 1.65 Å; Xe has 6 to 14 O at 3.09–3.22 Å; O–O contacts of 1.21 Å.

VASP's OSZICAR for S2 at 13 GPa, and the stress from its OUTCAR, to which the script adds a correction for the finite basis (the Pulay stress):
       N       E                     dE             d eps       ncg     rms          rms(c)
DAV:   1     0.456014155887E+04    0.45601E+04   -0.85367E+04 19088   0.524E+03
DAV:   2     0.893218248464E+03   -0.36669E+04   -0.32916E+04 12776   0.162E+03
DAV:   3    -0.273351680251E+03   -0.11666E+04   -0.10846E+04 15272   0.441E+02
DAV:   4    -0.417736959774E+03   -0.14439E+03   -0.14053E+03 14752   0.168E+02
DAV:   5    -0.425270409343E+03   -0.75334E+01   -0.74275E+01 15696   0.445E+01
DAV:   6    -0.425538649371E+03   -0.26824E+00   -0.26657E+00 15600   0.741E+00    0.372E+01
DAV:   7    -0.347767118406E+03    0.77772E+02   -0.14432E+01 18720   0.321E+01    0.256E+01
DAV:   8    -0.340142085799E+03    0.76250E+01   -0.63127E+01 19704   0.502E+01    0.125E+01
DAV:   9    -0.340152337100E+03   -0.10251E-01   -0.53688E+00 15992   0.127E+01    0.925E+00
DAV:  10    -0.340051653976E+03    0.10068E+00   -0.10178E+00 19120   0.783E+00    0.560E+00
DAV:  11    -0.340145032408E+03   -0.93378E-01   -0.47486E-01 16576   0.454E+00    0.114E+00
DAV:  12    -0.340153305555E+03   -0.82731E-02   -0.89884E-02 14168   0.186E+00    0.655E-01
DAV:  13    -0.340152290844E+03    0.10147E-02   -0.13274E-02 16664   0.605E-01    0.370E-01
DAV:  14    -0.340152485961E+03   -0.19512E-03   -0.48039E-03 18768   0.448E-01    0.222E-01
DAV:  15    -0.340152525364E+03   -0.39404E-04   -0.30374E-03 15808   0.344E-01    0.654E-02
DAV:  16    -0.340152517652E+03    0.77126E-05   -0.50173E-04 15664   0.143E-01    0.455E-02
DAV:  17    -0.340152498679E+03    0.18972E-04   -0.76867E-05 14720   0.555E-02    0.267E-02
DAV:  18    -0.340152492338E+03    0.63410E-05   -0.25650E-05 10896   0.423E-02
   1 F= -.34015249E+03 E0= -.34015249E+03  d E =-.256989E-18  mag=     4.0000
  in kB     129.94975   129.94975   129.65970     0.00000    -0.00000     0.00000
  external pressure =      129.85 kB  Pullay stress =        0.00 kB

P3 at 13 GPa, as DFT relaxed it:
P-1; a 4.568, b 5.624, c 7.945, α 74.7, β 88.5, γ 71.4
Al 2i 0.426 0.708 0.835
As 2i 0.892 0.721 0.106
Xe 2i 0.715 0.203 0.572
O 2i 0.722 0.366 0.934
O 2i 0.580 0.739 0.619
O 2i 0.854 0.945 0.219
O 2i 0.826 0.459 0.231
O 2i 0.694 0.846 0.914
Al has 6 O at 1.83–1.94 Å; As has 4 O at 1.66–1.72 Å; Xe has 1 O at 1.94 Å.

VASP's OSZICAR for P3 at 13 GPa, and the stress from its OUTCAR, to which the script adds a correction for the finite basis (the Pulay stress):
       N       E                     dE             d eps       ncg     rms          rms(c)
DAV:   1    -0.167127570601E+03   -0.16713E+03   -0.30873E+00  7832   0.159E+01    0.231E+00
DAV:   2    -0.167124984859E+03    0.25857E-02   -0.26092E-01  8312   0.439E+00    0.173E+00
DAV:   3    -0.167124007690E+03    0.97717E-03   -0.39328E-02  9560   0.120E+00    0.871E-01
DAV:   4    -0.167124109766E+03   -0.10208E-03   -0.70391E-03 10112   0.108E+00    0.202E-01
DAV:   5    -0.167123724835E+03    0.38493E-03   -0.12572E-03  8752   0.459E-01    0.578E-02
DAV:   6    -0.167123739377E+03   -0.14542E-04   -0.44704E-04  8656   0.132E-01    0.465E-02
DAV:   7    -0.167123754351E+03   -0.14974E-04   -0.31687E-05  7320   0.543E-02    0.244E-02
DAV:   8    -0.167123763704E+03   -0.93533E-05   -0.56497E-06  4784   0.345E-02    0.833E-03
DAV:   9    -0.167123767805E+03   -0.41011E-05   -0.46956E-06  4328   0.171E-02
   1 F= -.16712377E+03 E0= -.16712377E+03  d E =-.205232E-36
  in kB     128.42824   128.15738   128.41202    -0.07088     0.21375    -0.27557
  external pressure =      128.33 kB  Pullay stress =        0.00 kB

Xe at 13 GPa, as DFT relaxed it:
P63/mmc; a 3.611, b 3.611, c 5.900, α 90.0, β 90.0, γ 120.0
Xe 2c 0.333 0.667 0.250
Xe has 12 neighbours at 3.61 Å.

VASP's OSZICAR for Xe at 13 GPa, and the stress from its OUTCAR, to which the script adds a correction for the finite basis (the Pulay stress):
       N       E                     dE             d eps       ncg     rms          rms(c)
DAV:   1    -0.457870654109E+02   -0.45787E+02   -0.49144E-01  4352   0.232E+00    0.658E-01
DAV:   2    -0.457871299656E+02   -0.64555E-04   -0.55566E-03  5952   0.261E-01    0.415E-01
DAV:   3    -0.457873506113E+02   -0.22065E-03   -0.16242E-03  4720   0.127E-01    0.270E-02
DAV:   4    -0.457873509465E+02   -0.33518E-06   -0.60273E-05  5696   0.223E-02    0.188E-02
DAV:   5    -0.457873585230E+02   -0.75765E-05   -0.79209E-06  5248   0.108E-02    0.193E-03
DAV:   6    -0.457873582276E+02    0.29531E-06   -0.80768E-08  4704   0.105E-03
   1 F= -.45787358E+02 E0= -.45787358E+02  d E =-.385974E-12
  in kB     129.83183   129.83183   130.25873     0.00000    -0.00000     0.00000
  external pressure =      129.97 kB  Pullay stress =        0.00 kB

AlAsO4 at 13 GPa, as DFT relaxed it:
Cmmm; a 5.898, b 6.162, c 2.798, α 90.0, β 90.0, γ 90.0
Al 2c 0.500 0.000 0.500
As 2a 0.000 0.000 0.000
O 4g 0.701 0.000 0.000
O 4j 0.500 0.307 0.500
Al has 6 O at 1.83–1.89 Å; As has 6 O at 1.77–1.84 Å.

VASP's OSZICAR for AlAsO4 at 13 GPa, and the stress from its OUTCAR, to which the script adds a correction for the finite basis (the Pulay stress):
       N       E                     dE             d eps       ncg     rms          rms(c)
DAV:   1    -0.573772694214E+02   -0.57377E+02   -0.13454E+00  7472   0.120E+01    0.156E+00
DAV:   2    -0.573781992829E+02   -0.92986E-03   -0.53773E-02  8992   0.191E+00    0.131E+00
DAV:   3    -0.573779858422E+02    0.21344E-03   -0.38218E-03  8944   0.487E-01    0.651E-01
DAV:   4    -0.573780687479E+02   -0.82906E-04   -0.70721E-04  9520   0.242E-01    0.789E-02
DAV:   5    -0.573780746083E+02   -0.58605E-05   -0.63734E-05  9312   0.904E-02    0.358E-02
DAV:   6    -0.573780812381E+02   -0.66297E-05   -0.59766E-06 10000   0.315E-02    0.169E-02
DAV:   7    -0.573780837528E+02   -0.25148E-05   -0.10647E-06  6880   0.110E-02    0.412E-03
DAV:   8    -0.573780832107E+02    0.54215E-06   -0.31117E-07  6080   0.808E-03
   1 F= -.57378083E+02 E0= -.57378083E+02  d E =-.483587E-44
  in kB     127.62511   127.61270   127.58078    -0.00000     0.00000     0.00000
  external pressure =      127.61 kB  Pullay stress =        0.00 kB

O at 13 GPa, as DFT relaxed it:
Cmcm; a 6.648, b 3.603, c 2.874, α 90.0, β 90.0, γ 90.0
O 8g 0.590 0.796 0.250
O–O contacts of 1.20 Å.

VASP's OSZICAR for O at 13 GPa, and the stress from its OUTCAR, to which the script adds a correction for the finite basis (the Pulay stress):
       N       E                     dE             d eps       ncg     rms          rms(c)
DAV:   1    -0.225047859875E+02   -0.22505E+02   -0.53673E-01 23089   0.142E+01    0.513E-01
DAV:   2    -0.225047176920E+02    0.68296E-04   -0.16220E-02 29215   0.132E+00    0.253E-01
DAV:   3    -0.225048923759E+02   -0.17468E-03   -0.97931E-04 29943   0.414E-01    0.766E-02
DAV:   4    -0.225049492668E+02   -0.56891E-04   -0.35165E-05 27103   0.740E-02    0.141E-02
DAV:   5    -0.225049523339E+02   -0.30670E-05   -0.48672E-06 27684   0.290E-02    0.234E-03
DAV:   6    -0.225049521506E+02    0.18329E-06   -0.16200E-07 15145   0.630E-03
   1 F= -.22504952E+02 E0= -.22504952E+02  d E =-.641492E-11
  in kB     125.47680   126.73077   126.20695    -0.00000     0.00000     0.00000
  external pressure =      126.14 kB  Pullay stress =        0.00 kB
